# Self-consistent phonons for S87: NiH2BrN

Its self-consistent runs, the preliminary ones and those for corrections included. Energies and band edges depend on the cutoff and k-points, and different programs and functionals share no zero. A gap that is reported also takes in k-points off these meshes
| Program | Functional | Cutoff (eV) | Cell | Å³/atom | k-points | Energy (eV) | Band edges on its mesh (eV) | Pressure (GPa) | Largest force (eV/Å) |
| --- | --- | --- | --- | --- | --- | --- | --- | --- | --- |
| Our DFT code | r2scan+rvv10 (spin) | 500 | Ni4N4H8Br4 | 12.734 | 12 | −36216.00427 | 4.8843 6.0854 | −0.557 | 0.2010 |
| Our DFT code | r2scan+rvv10 (spin) | 500 | Ni4N4H8Br4 | 12.653 | 12 | −36216.02792 | 4.9643 6.1720 | −0.001 | 0.0005 |
| Our DFT code | r2scan+rvv10 (spin) | 500 | Ni4N4H8Br4 | 12.653 | 36 | −36216.02896 | 4.9493 6.1659 | −0.004 | 0.0011 |
| Our DFT code | r2scan+rvv10 (spin) | 500 | Ni4N4H8Br4 | 12.653 | 24 | −36216.02895 | 4.9321 6.1702 | −0.004 | 0.0011 |
| Our DFT code | r2scan+rvv10 (spin) | 500 | Ni8N8H16Br8 | 13.280 | 12 | −72426.91516 | 4.8243 5.3589 | 1.311 | 6.3718 |
| Our DFT code | r2scan+rvv10 (spin) | 500 | Ni8N8H16Br8 | 13.280 | 12 | −72428.17743 | 4.6411 5.4812 | −3.164 | 5.1601 |
| Our DFT code | r2scan+rvv10 (spin) | 500 | Ni8N8H16Br8 | 13.280 | 12 | −72427.86541 | 4.4834 5.5032 | −0.380 | 4.9640 |
| Our DFT code | r2scan+rvv10 (spin) | 500 | Ni8N8H16Br8 | 13.280 | 12 | −72428.44456 | 4.5878 5.4348 | 0.028 | 5.4594 |
| Our DFT code | r2scan+rvv10 (spin) | 500 | Ni8N8H16Br8 | 13.280 | 12 | −72427.79328 | 4.5344 5.4653 | −0.543 | 9.4344 |
| Our DFT code | r2scan+rvv10 (spin) | 500 | Ni8N8H16Br8 | 13.280 | 12 | −72427.00895 |  | −2.379 | 4.8633 |
| Our DFT code | r2scan+rvv10 (spin) | 500 | Ni8N8H16Br8 | 13.280 | 12 | −72427.14908 | 4.5153 5.4963 | −3.234 | 8.9177 |
| Our DFT code | r2scan+rvv10 (spin) | 500 | Ni8N8H16Br8 | 13.280 | 12 | −72427.61694 | 4.4634 5.4064 | −1.114 | 9.0786 |
| Our DFT code | r2scan+rvv10 (spin) | 500 | Ni8N8H16Br8 | 13.280 | 12 | −72426.67657 |  | 0.603 | 7.6493 |
| Our DFT code | r2scan+rvv10 (spin) | 500 | Ni8N8H16Br8 | 13.280 | 12 | −72426.80968 | 4.6950 5.2816 | −2.116 | 6.3159 |
